# Local structure and the atoms' vibrations: V2Fe5Te2S8, polymorph S938

The nominal charges in V2Fe5Te2S8 are V +5, Fe +2, Te -2 and S -2.

Local structure and the atoms' vibrations of polymorph S938: near contacts, from the learned potential's harmonic phonons
| Pair | Contacts in the primitive cell | Mean length (Å) | Static variance (Å²) | Thermal σ² at 20 K (Å²) | At 300 K | Range of lengths (Å) | Range of σ² at 300 K |
| --- | --- | --- | --- | --- | --- | --- | --- |
| V–S | 24 | 2.456 | 0.0056 | 0.0034 | 0.0075 | 2.373 to 2.565 | 0.0055 to 0.0101 |
| Fe–S | 60 | 2.496 | 0.0001 | 0.0040 | 0.0102 | 2.481 to 2.513 | 0.0094 to 0.0111 |
| Te–S from 3.26 Å | 4 | 3.300 | 0.0019 | 0.0045 | 0.0204 | 3.256 to 3.344 | 0.0201 to 0.0207 |
| Te–S from 3.64 Å | 8 | 3.689 | 0.0021 | 0.0056 | 0.0360 | 3.643 to 3.735 | 0.0349 to 0.0372 |
| V–Fe | 4 | 2.964 | 0.0001 | 0.0048 | 0.0178 | 2.956 to 2.973 | 0.0176 to 0.0181 |
| Fe–Fe from 2.90 Å | 2 | 2.904 | 0.0000 | 0.0046 | 0.0167 | 2.901 to 2.907 | 0.0167 to 0.0168 |
| Fe–Fe from 3.49 Å | 48 | 3.527 | 0.0007 | 0.0050 | 0.0194 | 3.491 to 3.574 | 0.0178 to 0.0206 |
| Te–Te from 2.73 Å | 2 | 2.725 | 0.0000 | 0.0015 | 0.0042 | 2.725 to 2.725 | 0.0042 to 0.0042 |
| Te–Te from 3.03 Å | 4 | 3.055 | 0.0008 | 0.0032 | 0.0192 | 3.028 to 3.083 | 0.0185 to 0.0198 |
| Te–Te from 3.49 Å | 4 | 3.491 | 0.0000 | 0.0075 | 0.0750 | 3.491 to 3.491 | 0.0655 to 0.0842 |

The atoms' vibrations in S938, where β is the reduced partition function ratio for a nominal isotope one unit heavier than the element's mean mass
| Element | Kinetic energy at 300 K (meV) | Mean force constant (N/m) | 1000 ln β per mass unit at 300 K | At 600 K |
| --- | --- | --- | --- | --- |
| S | 43.30 | 118 | 5.29 | 1.35 |
| V | 41.43 | 110 | 1.97 | 0.50 |
| Fe | 40.24 | 65 | 0.99 | 0.25 |
| Te | 39.46 | 70 | 0.21 | 0.05 |

Limits and warnings
The motion is harmonic, so the peaks are symmetric. These values have no error bar of their own.
With the force constants interpolated between the supercell's own wave vectors, S938 has imaginary modes down to 1.80i THz, which are left out of any sum that meets them. At q = (1/4, 1/4, 0) in the conventional cell's reciprocal axes, interpolation gives 1.61i THz, and a supercell that holds that wave vector gives 2.12i THz. So the structure may distort when cold, and values that hang on the lowest modes are unsure.
The potential has no spins, so magnetic order, its heat capacity and its coupling to the lattice are left out.
In S938 48% of the rms force at 600 K isn't harmonic, so its values at that temperature and above are rough.
For Te in S938 42% of the rms force isn't harmonic at 300 K, so that element's motion is rough from there.
No separate long-range electric term is added to the phonons, so the splitting of longitudinal from transverse optical modes is missing at Γ and rough near it.
A shell ends at the widest gap in its distances that begins within 1.35 times the shortest. For loose contacts a small change of structure can move that end far, so their counts and means can't be compared between polymorphs. The Te–S contacts stop at 3.735 Å, and the next is at 4.773 Å.

Wall time and hardware
The phonons, the pair distributions and the neutron spectra together, in the learned potential, for S938 (34 atoms in the cell): 44 s on one H100 and 20 CPU cores, both shared with up to five other calculations.
